# HSE06 under pressure for S38: Ag4B2OF8

Its self-consistent runs, the preliminary ones and those for corrections included. Energies and band edges depend on the cutoff and k-points, and different programs and functionals share no zero. A gap that is reported also takes in k-points off these meshes
| Program | Functional | Cutoff (eV) | Cell | Å³/atom | k-points | Energy (eV) | Band edges on its mesh (eV) | Pressure (GPa) | Largest force (eV/Å) |
| --- | --- | --- | --- | --- | --- | --- | --- | --- | --- |
| Our DFT code | r2scan+rvv10 | 500 | Ag8B4O2F16 | 12.242 | 62 | −75539.42854 | 7.1309 8.5130 | −0.087 | 0.0009 |
| Our DFT code | r2scan+rvv10 | 500 | Ag8B4O2F16 | 12.365 | 62 | −75539.41952 | 6.9628 8.3554 | −0.602 | 0.0011 |
| Our DFT code | r2scan+rvv10 | 500 | Ag8B4O2F16 | 12.365 | 62 | −75539.41734 | 6.9573 8.3487 | −0.649 | 0.0009 |
| Our DFT code | r2scan+rvv10 | 500 | Ag8B4O2F16 | 12.365 | 62 | −75539.41705 | 6.9462 8.3375 | −0.672 | 0.0012 |
| Our DFT code | r2scan+rvv10 | 500 | Ag8B4O2F16 | 12.242 | 62 | −75539.42703 | 7.1326 8.5076 | −0.097 | 0.0005 |
| Our DFT code | r2scan+rvv10 | 500 | Ag8B4O2F16 | 12.242 | 62 | −75539.42592 | 7.1318 8.5157 | −0.082 | 0.0007 |
| Our DFT code | r2scan+rvv10 | 500 | Ag8B4O2F16 | 12.242 | 62 | −75539.42483 | 7.1508 8.5332 | −0.002 | 0.0012 |
| Our DFT code | r2scan+rvv10 | 500 | Ag8B4O2F16 | 12.000 | 62 | −75539.40627 | 7.4785 8.8387 | 1.108 | 0.0008 |
| Our DFT code | r2scan+rvv10 | 500 | Ag8B4O2F16 | 12.489 | 62 | −75539.39978 | 6.7950 8.1964 | −1.108 | 0.0009 |
| Our DFT code | r2scan+rvv10 | 500 | Ag8B4O2F16 | 12.000 | 62 | −75539.40623 | 7.4789 8.8392 | 1.108 | 0.0008 |
| Our DFT code | r2scan+rvv10 | 500 | Ag8B4O2F16 | 12.489 | 62 | −75539.39983 | 6.7945 8.1959 | −1.110 | 0.0010 |
| Our DFT code | hse06 | 500 | Ag8B4O2F16 | 12.242 | 10 | −75446.84938 | 6.2256 9.0357 |  |  |
| Our DFT code | r2scan+rvv10 | 500 | Ag8B4O2F16 | 12.000 | 26 | −75539.40618 | 7.4777 8.8392 |  |  |
| Our DFT code | r2scan+rvv10 | 500 | Ag8B4O2F16 | 12.242 | 26 | −75539.42856 | 7.1301 8.5130 |  |  |
| Our DFT code | r2scan+rvv10 | 500 | Ag8B4O2F16 | 12.489 | 26 | −75539.39977 | 6.7941 8.1959 |  |  |
| Our DFT code | hse06 | 500 | Ag8B4O2F16 | 12.000 | 10 | −75446.61344 | 6.5641 9.3495 |  |  |
| Our DFT code | hse06 | 500 | Ag8B4O2F16 | 12.242 | 10 | −75446.85412 | 6.2177 9.0321 |  |  |
| Our DFT code | hse06 | 500 | Ag8B4O2F16 | 12.489 | 10 | −75447.04846 | 5.8829 8.7242 |  |  |
